# A search for the voltage window for F1-1: Ca5Mg4H14S2

Its self-consistent runs, the preliminary ones and those for corrections included. Energies and band edges depend on the cutoff and k-points, and different programs and functionals share no zero
| Program | Functional | Cutoff (eV) | Cell | Å³/atom | k-points | Energy (eV) | Pressure (GPa) | Largest force (eV/Å) |
| --- | --- | --- | --- | --- | --- | --- | --- | --- |
| VASP | r2scan+rvv10 (spin) | 500 | Ca4H8 | 11.866 | 12 | −82.35192 |  | 0.0374 |
| VASP | r2scan+rvv10 | 600 | Ca4H8 | 11.652 | 10 | −82.40991 | 0.017 | 0.0058 |
| VASP | r2scan+rvv10 | 600 | Ca4H8 | 11.652 | 36 | −82.40979 | −0.109 | 0.0057 |
| VASP | r2scan+rvv10 (spin) | 500 | Ca1S1 | 23.207 | 10 | −24.48434 |  | 0.0000 |
| VASP | r2scan+rvv10 | 600 | Ca1S1 | 22.828 | 8 | −24.48378 | −0.006 | 0.0000 |
| VASP | r2scan+rvv10 | 600 | Ca1S1 | 22.828 | 22 | −24.49353 | −0.056 | 0.0000 |
| VASP | r2scan+rvv10 (spin) | 500 | Mg2H4 | 9.995 | 15 | −23.35599 |  | 0.0082 |
| VASP | r2scan+rvv10 | 600 | Mg2H4 | 9.930 | 12 | −23.37812 | 0.003 | 0.0008 |
| VASP | r2scan+rvv10 | 600 | Mg2H4 | 9.930 | 45 | −23.37317 | −0.098 | 0.0004 |
| VASP | r2scan+rvv10 (spin) | 500 | Li1H1 | 8.104 | 20 | −8.42751 |  | 0.0000 |
| VASP | r2scan+rvv10 | 600 | Li1H1 | 8.014 | 16 | −8.43561 | 0.008 | 0.0000 |
| VASP | r2scan+rvv10 | 600 | Li1H1 | 8.014 | 56 | −8.43626 | −0.307 | 0.0000 |
| VASP | r2scan+rvv10 (spin) | 500 | Mg4H8 | 9.853 | 16 | −46.69432 |  | 0.0169 |
| VASP | r2scan+rvv10 | 600 | Mg4H8 | 9.783 | 12 | −46.72884 | −0.004 | 0.0021 |
| VASP | r2scan+rvv10 | 600 | Mg4H8 | 9.783 | 39 | −46.72932 | −0.168 | 0.0020 |
| VASP | r2scan+rvv10 (spin) | 500 | Ca4Mg3H14 | 11.007 | 6 | −117.36631 |  | 0.0808 |
| VASP | r2scan+rvv10 | 600 | Ca4Mg3H14 | 10.779 | 6 | −117.46133 | 0.017 | 0.0057 |
| VASP | r2scan+rvv10 | 600 | Ca4Mg3H14 | 10.779 | 15 | −117.46020 | −0.104 | 0.0080 |
